# The study of a defect in HSE06 for F1-3: K4TlSb6AuO18

Its self-consistent runs, the preliminary ones and those for corrections included. Energies and band edges depend on the cutoff and k-points, and different programs and functionals share no zero. A gap that is reported also takes in k-points off these meshes
| Program | Functional | Cutoff (eV) | Cell | Å³/atom | k-points | Energy (eV) | Band edges on its mesh (eV) | Pressure (GPa) | Largest force (eV/Å) |
| --- | --- | --- | --- | --- | --- | --- | --- | --- | --- |
| Our DFT code | r2scan+rvv10 | 500 | K8Tl2Au2Sb12O36 | 15.495 | 7 | −159992.16339 | 6.8607 9.1070 | −0.507 | 0.0977 |
| Our DFT code | r2scan+rvv10 | 500 | K8Tl2Au2Sb12O36 | 15.454 | 7 | −159992.17094 | 6.9037 9.1716 | 0.005 | 0.0070 |
| Our DFT code | r2scan+rvv10 | 500 | K8Tl2Au2Sb12O36 | 15.454 | 26 | −159992.17089 | 6.9053 9.1716 | 0.005 | 0.0070 |
| Our DFT code | r2scan (the frozen core as stored) | 500 | K8Tl2Au2Sb12O36 | 15.454 | 7 | −160043.86623 | 6.9224 9.2215 | 1.090 | 0.0322 |
| Our DFT code | r2scan (the frozen core as stored) | 500 | K8Tl2Au2Sb12O36 | 15.454 | 26 | −160043.86618 | 6.9241 9.2215 | 1.090 | 0.0323 |
| Our DFT code | r2scan (the frozen core as stored) | 500 | K8Tl2Au2Sb12O36 | 15.454 | 26 | −160043.86618 | 6.9241 9.2215 |  |  |
| Our DFT code | hse06 (the frozen core as stored) | 500 | K8Tl2Au2Sb12O36 | 15.454 | 4 | −159788.22830 | 6.5061 9.4932 |  |  |
| Our DFT code | r2scan (the frozen core as stored) | 500 | K8Tl2Au2Sb12O36 | 15.454 | 14 | −160043.86623 | 6.9241 9.2215 | 1.090 | 0.0323 |
| VASP | r2scan | 420 | K8Tl2Au2Sb12O36 | 15.454 | 14 | −875.98158 |  | −0.351 | 0.1579 |
| VASP | r2scan+rvv10 | 420 | K8Tl2Au2Sb12O36 | 15.454 | 14 | −864.21825 |  | −1.251 | 0.1325 |
| Our DFT code | r2scan | 500 | K8Tl2Au2Sb12O36 | 15.454 | 7 | −160043.93697 | 6.9233 9.2229 | 1.087 | 0.0317 |
| Our DFT code | r2scan | 500 | K8Tl2Au2Sb12O36 | 15.454 | 26 | −160043.93693 | 6.9249 9.2229 | 1.087 | 0.0317 |
| Our DFT code | r2scan | 500 | K8Tl2Au2Sb12O36 | 15.454 | 7 | −160043.93697 | 6.9233 9.2229 |  |  |
| Our DFT code | r2scan | 500 | K8Tl2Au2Sb12O36 | 15.454 | 10 | −160043.93693 | 6.8680 9.2229 |  |  |

Its other runs
| Program | Run | Functional | Cutoff or basis | Atoms | k-mesh | Charge | Energy (eV) | Levels round the gap (eV) |
| --- | --- | --- | --- | --- | --- | --- | --- | --- |
| VASP | supercell | pbesol | 300 eV | 60 | one point |  | −352.37800 | 2.300 2.512 4.776 4.947 |
| VASP | supercell | pbesol | 300 eV | 61 | one point | +1 | −356.95943 | 2.574 2.767 4.397 5.111 |
| VASP | supercell | pbesol | 300 eV | 61 | one point | +1 | −357.13090 | 2.649 2.843 4.606 5.133 |
| VASP | supercell | pbesol | 300 eV | 61 | one point | +3 | −362.67423 | 2.468 2.616 2.966 4.359 |
| VASP | supercell | pbesol | 300 eV | 61 | one point | +3 | −363.01602 | 2.486 2.674 3.023 4.623 |
| VASP | supercell | pbesol | 300 eV | 61 | one point | -1 | −348.20690 | 2.914 4.341 5.144 5.490 |
| VASP | supercell | pbesol | 300 eV | 61 | one point | -1 | −348.83436 | 3.224 4.605 5.064 5.228 |
| VASP | supercell | pbesol | 300 eV | 61 | one point |  | −352.56114 | 2.884 4.531 5.136 5.451; 2.778 2.915 4.641 5.162 |
| VASP | supercell | pbesol | 300 eV | 61 | one point |  | −352.60794 | 2.815 4.304 5.125 5.491; 2.640 2.838 4.450 5.151 |
| VASP | supercell | pbesol | 300 eV | 61 | one point | +2 | −360.06517 | 2.654 2.881 4.601 5.128; 2.578 2.728 3.002 4.624 |
| VASP | supercell | pbesol | 300 eV | 61 | one point | +2 | −360.06492 | 2.669 2.895 4.625 5.129; 2.578 2.740 3.018 4.646 |
| VASP | supercell | r2scan+rvv10 | 420 eV | 60 | one point |  | −864.20146 | 1.998 2.194 4.992 5.197 |
| VASP | supercell | r2scan+rvv10 | 420 eV | 61 | one point | +1 | −915.37306 | 2.365 2.546 4.772 5.353 |
| VASP | supercell | r2scan+rvv10 | 420 eV | 61 | one point | +3 | −920.74318 | 2.208 2.418 2.825 4.774 |
| VASP | supercell | r2scan+rvv10 | 420 eV | 61 | one point | -1 | −906.42081 | 2.659 4.245 5.346 5.624 |
| VASP | supercell | r2scan+rvv10 | 420 eV | 61 | one point |  | −910.86954 | 2.518 4.247 5.351 5.645; 2.400 2.549 4.635 5.386 |
| VASP | supercell | pbesol | 300 eV | 60 | one point |  | −352.37661 | 2.295 2.507 4.775 4.946 |
| VASP | supercell | hse06 | 420 eV | 61 | one point | +1 | −426.97101 | 1.888 2.122 5.123 5.702 |
| VASP | supercell | hse06 | 420 eV | 60 | one point |  | −422.99069 | 1.521 1.771 5.330 5.529 |
| VASP | supercell | hse06 | 420 eV | 61 | one point |  | −422.30559 | 2.094 4.157 5.648 5.964; 1.813 2.115 5.029 5.722 |
| VASP | supercell | hse06 | 420 eV | 61 | one point | -1 | −417.68202 | 2.211 4.168 5.634 5.944 |
